# A swap for S2: Cs3K4Hg9Au2Cl27

Its self-consistent runs, the preliminary ones and those for corrections included. Energies and band edges depend on the cutoff and k-points, and different programs and functionals share no zero. A gap that is reported also takes in k-points off these meshes
| Program | Functional | Cutoff (eV) | Cell | Å³/atom | k-points | Energy (eV) | Band edges on its mesh (eV) | Pressure (GPa) | Largest force (eV/Å) |
| --- | --- | --- | --- | --- | --- | --- | --- | --- | --- |
| Our DFT code | r2scan+rvv10 | 500 | Cs3K4Hg9Au2Cl27 | 28.991 | 7 | −203252.99254 | 3.3515 5.9757 | 0.021 | 0.0397 |
| Our DFT code | r2scan+rvv10 | 500 | Cs3K4Hg9Au2Cl27 | 28.972 | 7 | −203252.99439 | 3.3547 5.9699 | 0.002 | 0.0070 |
| Our DFT code | r2scan+rvv10 | 500 | Cs3K4Hg9Au2Cl27 | 28.972 | 19 | −203252.99455 | 3.3526 5.9699 | 0.002 | 0.0071 |
| Our DFT code | r2scan+rvv10 | 500 | Cs6K8Hg18Au4Cl54 | 28.972 | 3 | −406505.96786 | 3.4549 5.9750 | 0.029 | 0.0084 |
| Our DFT code | r2scan+rvv10 (spin) | 500 | Cs6K8Hg18Au4Cl54 | 28.972 | 3 | −406505.96786 | 3.4549 5.9750 | 0.029 | 0.0084 |
| Our DFT code | r2scan+rvv10 | 500 | Cs6K8Hg18Au4Cl54 | 28.972 | 3 | −406505.94031 | 3.3622 5.9731 | −0.008 | 0.0033 |
| Our DFT code | r2scan+rvv10 (spin) | 500 | Cs6K8Hg18Au4Cl54 | 28.972 | 3 | −406505.94031 | 3.3622 5.9731 | −0.008 | 0.0033 |
| Our DFT code | r2scan+rvv10 | 500 | Cs6K8Hg18Au4Cl54 | 28.972 | 3 | −406505.77332 | 3.7021 5.9322 | 0.024 | 0.0070 |
| Our DFT code | r2scan+rvv10 (spin) | 500 | Cs6K8Hg18Au4Cl54 | 28.972 | 3 | −406505.77332 | 3.7021 5.9322 | 0.024 | 0.0069 |
| Our DFT code | r2scan+rvv10 (spin) | 500 | Cs6K8Hg18Au4Cl54 | 28.972 | 3 | −406505.77332 | 3.7021 5.9322 | 0.024 | 0.0070 |
| Our DFT code | r2scan+rvv10 | 500 | Cs3K4Hg9Au2Cl27 | 28.972 | 10 | −203252.99451 | 3.3543 5.9699 | 0.002 | 0.0071 |
| Our DFT code | r2scan+rvv10 | 500 | Cs3K4Hg9Au2Cl27 | 28.972 | 7 | −203252.99439 | 3.3547 5.9699 |  |  |
| Our DFT code | r2scan+rvv10 | 500 | Cs3K4Hg9Au2Cl27 | 28.972 | 6 | −203252.99331 | 3.3539 5.9699 | 0.002 | 0.0070 |
| Our DFT code | r2scan+rvv10 | 500 | Cs6K8Hg18Au4Cl54 | 28.972 | 6 | −406505.97021 | 3.4549 5.9750 | 0.029 | 0.0084 |
| Our DFT code | r2scan+rvv10 | 500 | Cs6K8Hg18Au4Cl54 | 28.972 | 6 | −406505.94277 | 3.3645 5.9731 | −0.008 | 0.0034 |
| Our DFT code | r2scan+rvv10 | 500 | Cs6K8Hg18Au4Cl54 | 28.972 | 3 | −406505.98650 | 3.3517 5.9700 | 0.002 | 0.0077 |
| Our DFT code | r2scan+rvv10 | 500 | Cs6Hg18K8Au4Cl54 | 28.972 | 3 | −406504.68132 | 3.3899 5.9687 | 0.111 | 0.0039 |
| Our DFT code | r2scan+rvv10 (spin) | 500 | Cs6Hg18K8Au4Cl54 | 28.972 | 3 | −406504.68132 | 3.3899 5.9687 | 0.111 | 0.0038 |
| Our DFT code | r2scan+rvv10 | 500 | Cs6K8Hg18Au4Cl54 | 28.972 | 3 | −406504.22323 | 4.0427 5.7849 | −0.005 | 0.0046 |
| Our DFT code | r2scan+rvv10 (spin) | 500 | Cs6K8Hg18Au4Cl54 | 28.972 | 3 | −406504.22323 | 4.0427 5.7849 | −0.005 | 0.0046 |
| Our DFT code | r2scan+rvv10 | 500 | Cs6Hg18K8Au4Cl54 | 28.972 | 6 | −406504.68378 | 3.3962 5.9687 | 0.111 | 0.0038 |
| Our DFT code | r2scan+rvv10 | 500 | Cs6K8Hg18Au4Cl54 | 28.972 | 3 | −406505.98638 | 3.3511 5.9703 | 0.002 | 0.0123 |
| Our DFT code | r2scan+rvv10 | 500 | Cs6K8Hg18Au4Cl54 | 28.972 | 6 | −406505.98876 | 3.3520 5.9702 | 0.002 | 0.0119 |
